# Thermal conductivity of the lattice: Sr3V5F26, polymorph S8

The nominal charges in Sr3V5F26 are Sr +2, V +4 and F -1.

Thermal conductivity of the lattice of polymorph S8, from three-phonon and isotope scattering in the learned potential (phono3py, relaxation times, with the terms between branches)
| T (K) | Mean over directions (W/(m K)) | Share from coherence between branches |
| --- | --- | --- |
| 100 | 0.465 | 56% |
| 200 | 0.543 | 78% |
| 300 | 0.616 | 84% |
| 600 | 0.730 | 92% |
| 900 | 0.789 | 95% |

At 300 K, in W/(m K)
| Mean | Error bar | Along a | Along b | Along c | Mean with 30 nm grains |
| --- | --- | --- | --- | --- | --- |
| 0.62 | ±0.04 | 0.558 | 0.679 | 0.609 | 0.611 |

Sources of the error bar of S8, added in quadrature
| Source | Arithmetic | Change (W/(m K)) |
| --- | --- | --- |
| Mesh, carried on to an endless one | (0.616 − 0.599)/(∛(160/60) − 1) | 0.044 |
| Range of the constants | 0.601 − 0.599 | 0.002 |

Diffusivity κ/C and effusivity √(κC) of S8, from the mean conductivity and the harmonic heat capacity
| T (K) | κ (W/(m K)) | C (MJ/(m³ K)) | Diffusivity (mm²/s) | Effusivity (W √s/(m² K)) |
| --- | --- | --- | --- | --- |
| 100 | 0.465 | 1.23 | 0.377 | 760 |
| 300 | 0.616 | 2.39 | 0.258 | 1210 |
| 600 | 0.730 | 2.77 | 0.263 | 1420 |

The modes of S8 at 300 K, with medians weighted by the heat carried as particles
| Median frequency (THz) | Speed (km/s) | Lifetime (ps) | Mean free path (nm) |
| --- | --- | --- | --- |
| 2.4 | 1.09 | 0.46 | 0.46 |

Anharmonicity of S8
| T (K) | Width ÷ frequency, capped at 100%, mean by heat capacity | Heat capacity in overdamped modes | Anharmonic share of the rms force |
| --- | --- | --- | --- |
| 100 | 5.0% | 0.0% | 23% |
| 300 | 10.5% | 0.3% | 43% |
| 600 | 18.5% | 1.8% | 56% |

Limits and warnings
The bar is the mean's alone, and covers the mesh and the range of the third-order constants, but those constants weren't tested against DFT for S8. It doesn't cover the harmonic supercell's size, four-phonon scattering, the shift of frequencies with temperature or defects, which may matter more.
In S8 the modes' widths at 300 K average 11% of their frequencies, counting none as over 100%, and modes wider than their frequency hold 0.3% of the heat capacity. The theory takes the widths to be small, so the value is far rougher than its bar.
The potential has no spins, so magnetic order, its heat capacity and its coupling to the lattice are left out.
In S8 43% of the rms force at 300 K isn't harmonic, so its values at that temperature and above are rough.
No separate long-range electric term is added to the phonons, so the splitting of longitudinal from transverse optical modes is missing at Γ and rough near it.
The values are for a perfect crystal, and assume that the phase survives at each temperature.

Wall time and hardware
The test of anharmonicity, the third-order constants and phono3py's three runs, in the learned potential, for S8 (34 atoms in the cell): 1,102 s on one H100 and 20 CPU cores, both shared with up to five other calculations.


The terms between branches here have Lorentzian lines, which overstate the pairs of modes that lie far apart in frequency. A rough
  test took the modes as damped oscillators instead, with 16 wave vectors, a small supercell and the widths found before. At 300 K
  it lowers the mean conductivity of S8 by 16%, or 19% in the worst direction. So the values with Lorentzians are probably too
  high by about that much, which their bars don't cover.

These values are the first run's, whose Lorentzian lines overstate the terms between branches. Those of the later run, with no
  mesh and with damped oscillators, replace them.